# A search for the first reaction for F2-1: SrMnAg2I8

Its self-consistent runs, the preliminary ones and those for corrections included. Energies and band edges depend on the cutoff and k-points, and different programs and functionals share no zero
| Program | Functional | Cutoff (eV) | Cell | Å³/atom | k-points | Energy (eV) | Pressure (GPa) | Largest force (eV/Å) |
| --- | --- | --- | --- | --- | --- | --- | --- | --- |
| VASP | r2scan+rvv10 (spin) | 500 | Ag4I4 | 34.133 | 8 | −174.39023 |  | 0.0677 |
| VASP | r2scan+rvv10 | 600 | Ag4I4 | 32.154 | 4 | −174.52111 | 0.019 | 0.0137 |
| VASP | r2scan+rvv10 | 600 | Ag4I4 | 32.154 | 16 | −174.55672 | −0.106 | 0.0187 |
| VASP | r2scan+rvv10 (spin) | 500 | Mn1I2 | 36.923 | 12 | −67.12734 |  | 0.0437 |
| VASP | r2scan+rvv10 (spin) | 600 | Mn1I2 | 33.829 | 7 | −67.17642 | −0.027 | 0.0048 |
| VASP | r2scan+rvv10 (spin) | 600 | Mn1I2 | 33.783 | 7 | −67.17637 | −0.005 | 0.0010 |
| VASP | r2scan+rvv10 (spin) | 500 | Mn2I4 | 33.783 | 13 | −134.33515 |  | 0.0160 |
| VASP | r2scan+rvv10 (spin) | 500 | Mn1I2 | 33.783 | 14 | −67.16608 |  | 0.0039 |
| VASP | r2scan+rvv10 (spin) | 500 | Mn1I2 | 33.783 | 12 | −67.16227 |  | 0.0032 |
| VASP | r2scan+rvv10 (spin) | 500 | Mn2I4 | 33.783 | 7 | −134.33690 |  | 0.0056 |
| VASP | r2scan+rvv10 (spin) | 500 | Mn2I4 | 33.783 | 16 | −134.33542 |  | 0.0162 |
| VASP | r2scan+rvv10 (spin) | 600 | Mn1I2 | 33.783 | 31 | −67.17980 | −0.011 | 0.0030 |
| VASP | r2scan+rvv10 (spin) | 500 | Sr4I8 | 43.413 | 6 | −296.23889 |  | 0.0494 |
| VASP | r2scan+rvv10 | 600 | Sr4I8 | 42.576 | 5 | −296.23438 | −0.005 | 0.0043 |
| VASP | r2scan+rvv10 | 600 | Sr4I8 | 42.576 | 15 | −296.26948 | −0.051 | 0.0083 |
| VASP | r2scan+rvv10 (spin) | 500 | Ba4F10 | 16.908 | 8 | −188.24522 |  | 0.0803 |
| VASP | r2scan+rvv10 (spin) | 600 | Ba4F10 | 16.628 | 12 | −188.27630 | −0.019 | 0.0041 |
| VASP | r2scan+rvv10 | 500 | Ba4F10 | 16.628 | 17 | −187.78176 |  | 0.1505 |
| VASP | r2scan+rvv10 (spin) | 500 | Ba4F10 | 16.628 | 17 | −188.26481 |  | 0.0236 |
| VASP | r2scan+rvv10 (spin) | 500 | Ba4F10 | 16.628 | 17 | −187.78176 |  | 0.1496 |
| VASP | r2scan+rvv10 (spin) | 500 | Ba4F10 | 16.628 | 17 | −188.26001 |  | 0.0327 |
| VASP | r2scan+rvv10 (spin) | 500 | Ba4F10 | 16.628 | 17 | −188.25924 |  | 0.0357 |
| VASP | r2scan+rvv10 (spin) | 500 | Ba4F10 | 16.628 | 17 | −188.26479 |  | 0.0202 |
| VASP | r2scan+rvv10 (spin) | 500 | Ba8F20 | 16.628 | 12 | −376.52258 |  | 0.0342 |
| VASP | r2scan+rvv10 (spin) | 600 | Ba4F10 | 16.628 | 42 | −188.26671 | −0.034 | 0.0603 |
| VASP | r2scan+rvv10 (spin) | 500 | Ba1F2 | 19.762 | 10 | −45.63153 |  | 0.0000 |
| VASP | r2scan+rvv10 | 600 | Ba1F2 | 19.520 | 8 | −45.62520 | 0.014 | 0.0000 |
| VASP | r2scan+rvv10 | 600 | Ba1F2 | 19.520 | 20 | −45.62528 | −0.003 | 0.0000 |
| VASP | r2scan+rvv10 (spin) | 500 | Ba4F8 | 17.914 | 10 | −182.44329 |  | 0.0223 |
| VASP | r2scan+rvv10 | 600 | Ba4F8 | 17.558 | 8 | −182.44200 | 0.011 | 0.0232 |
| VASP | r2scan+rvv10 | 600 | Ba4F8 | 17.558 | 28 | −182.44258 | −0.007 | 0.0232 |
| VASP | r2scan+rvv10 (spin) | 500 | Ba2F4 | 17.015 | 10 | −90.81487 |  | 0.0000 |
| VASP | r2scan+rvv10 | 600 | Ba2F4 | 16.470 | 8 | −90.82953 | 0.026 | 0.0000 |
| VASP | r2scan+rvv10 | 600 | Ba2F4 | 16.470 | 24 | −90.82941 | −0.006 | 0.0000 |
| VASP | r2scan+rvv10 (spin) | 500 | Ba4I8 | 42.902 | 6 | −329.23438 |  | 0.0395 |
| VASP | r2scan+rvv10 | 600 | Ba4I8 | 41.922 | 6 | −329.28062 | 0.007 | 0.0092 |
| VASP | r2scan+rvv10 | 600 | Ba4I8 | 41.922 | 16 | −329.28258 | 0.001 | 0.0086 |
| VASP | r2scan+rvv10 (spin) | 500 | Ba2I2F2 | 29.176 | 9 | −128.39739 |  | 0.0515 |
| VASP | r2scan+rvv10 | 600 | Ba2I2F2 | 28.604 | 6 | −128.39818 | 0.020 | 0.0114 |
| VASP | r2scan+rvv10 | 600 | Ba2I2F2 | 28.604 | 24 | −128.40742 | 0.015 | 0.0156 |
| VASP | r2scan+rvv10 (spin) | 500 | Sr2I2F2 | 27.229 | 9 | −112.40481 |  | 0.0550 |
| VASP | r2scan+rvv10 | 600 | Sr2I2F2 | 26.450 | 6 | −112.43005 | 0.024 | 0.0048 |
| VASP | r2scan+rvv10 | 600 | Sr2I2F2 | 26.450 | 24 | −112.43281 | 0.044 | 0.0049 |
| VASP | r2scan+rvv10 (spin) | 500 | Ag2I4 | 38.207 | 13 | −135.80937 |  | 0.0800 |
| VASP | r2scan+rvv10 | 600 | Ag2I4 | 34.764 | 10 | −135.93161 | −0.004 | 0.0144 |
| VASP | r2scan+rvv10 | 600 | Ag2I4 | 34.999 | 10 | −135.89574 | −0.051 | 0.0079 |
| VASP | r2scan+rvv10 | 600 | Ag2I4 | 34.999 | 55 | −135.90634 | −0.094 | 0.0370 |
| VASP | r2scan+rvv10 (spin) | 500 | Mn1I2 | 36.247 | 8 | −67.14317 |  | 0.0378 |
| VASP | r2scan+rvv10 (spin) | 600 | Mn1I2 | 34.317 | 8 | −67.14435 | −0.008 | 0.0014 |
| VASP | r2scan+rvv10 (spin) | 500 | Mn2I4 | 34.317 | 13 | −134.32696 |  | 0.0137 |
| VASP | r2scan+rvv10 (spin) | 500 | Mn1I2 | 34.317 | 10 | −67.16322 |  | 0.0173 |
| VASP | r2scan+rvv10 (spin) | 500 | Mn1I2 | 34.317 | 8 | −67.16293 |  | 0.0169 |
| VASP | r2scan+rvv10 (spin) | 500 | Mn2I4 | 34.317 | 5 | −134.32331 |  | 0.0186 |
| VASP | r2scan+rvv10 (spin) | 500 | Mn1I2 | 34.317 | 10 | −67.15896 |  | 0.0173 |
| VASP | r2scan+rvv10 (spin) | 500 | Mn2I4 | 34.317 | 21 | −134.33127 |  | 0.0126 |
| VASP | r2scan+rvv10 (spin) | 500 | Mn1I2 | 34.317 | 20 | −67.16371 |  | 0.0177 |
| VASP | r2scan+rvv10 (spin) | 600 | Mn1I2 | 34.317 | 28 | −67.17629 | −0.173 | 0.0170 |
